# Charges and bonding: KRbNb3TlO9, polymorph S1464

Calculated with VASP (r²SCAN+rVV10, r²SCAN and HSE06).

The nominal charges in KRbNb3TlO9 are K +1, Rb +1, Nb +5, Tl +1 and O -2.

Charges and bonding of KRbNb3TlO9 in polymorph S1464
Structure: S1464 (P1), 60 atoms
Method: Bader basins of the density in r²SCAN with rVV10, by critic2

Bader charges (e) and basin volumes (Å³), as each element's mean (± is the change with lighter settings and to HSE06, and at least 0.01)
Rb: +0.87 ± 0.01, nominal charge +1, volume 26.3, sites from +0.86 to +0.88
K: +0.86 ± 0.01, nominal charge +1, volume 20.6
Nb: +2.82 ± 0.06, nominal charge +5, volume 9.3, sites from +2.79 to +2.84
Tl: +0.77 ± 0.02, nominal charge +1, volume 30.4, sites from +0.76 to +0.78
O: -1.22 ± 0.02, nominal charge -2, volume 15.1, sites from -1.29 to -1.13
Nominal charges are assumed with the formula, for every polymorph alike, and need not be this structure's oxidation states

Hirshfeld charges (e), as each element's mean
Rb +0.34, K +0.32, Nb +0.83, Tl +0.43, O -0.40

Least density on the line between neighbours (e/Å³), as a mean, with their mean distance and the ELF there
Nb–O: 0.86 at 2.01 Å, ELF 0.26
Tl–O: 0.29 at 2.49 Å, ELF 0.11
Rb–O: 0.14 at 2.77 Å, ELF 0.05
K–O: 0.11 at 2.75 Å, ELF 0.03
Tl–Tl: 0.07 at 3.60 Å, ELF 0.05
Rb–Nb: 0.06 at 3.52 Å, ELF 0.03
K–Tl: 0.03 at 3.77 Å, ELF 0.01
Rb–Tl: 0.03 at 3.94 Å, ELF 0.01

Range of the smooth density's electrostatic energy at the nuclei, among each element's sites (eV; not core levels: no exchange, correlation or one-centre terms)
Rb 0.67, K 0.51, Nb 0.32, Tl 0.24, O 0.43

Wall time and hardware
Rough PBE steps, only to start the orbitals (for the charges), in VASP at 600 eV, 60 atoms of S1464 (P1), 10 k-points, 310 bands: 403 s on 60 CPU cores (AMD EPYC)
r²SCAN+rVV10, self-consistent (for the charges), in VASP at 600 eV, 60 atoms of S1464 (P1), 10 k-points, 310 bands: 492 s on 60 CPU cores (AMD EPYC)
r²SCAN+rVV10, ELF of converged orbitals (for the charges), in VASP at 600 eV, 60 atoms of S1464 (P1), 10 k-points, 315 bands: 14 s on 60 CPU cores (AMD EPYC)
Rough PBE steps, only to start the orbitals (for the charges' error bars), in VASP at 500 eV, 60 atoms of S1464 (P1), 1 k-point, 315 bands: 46 s on 60 CPU cores (Intel(R) Xeon(R) Processor)
r²SCAN, self-consistent (for the charges' error bars), in VASP at 500 eV, 60 atoms of S1464 (P1), 1 k-point, 315 bands: 61 s on 60 CPU cores (Intel(R) Xeon(R) Processor)
HSE06, self-consistent from converged r²SCAN orbitals (for the charges' error bars), in VASP at 500 eV, 60 atoms of S1464 (P1), 1 k-point, 300 bands: 228 s on 60 CPU cores (Intel(R) Xeon(R) Processor)
Bader basins in critic2, 60 atoms of S1464 (P1), grid 144×144×180: 8.4 s with 16 CPU threads (AMD EPYC)
Hirshfeld charges in critic2, 60 atoms of S1464 (P1), grid 144×144×180: 20.8 s with 16 CPU threads (AMD EPYC)
